# Searches of neighbouring compositions: SrEuCdSe3O9

DFT here is VASP in r²SCAN+rVV10. “The potential” is a learned interatomic potential.

Eu2SeO5, as DFT relaxed it:
P-1; a 3.810, b 8.000, c 8.049, α 75.0, β 90.0, γ 85.9
Eu 2i 0.771 0.357 0.902
Eu 2i 0.772 0.336 0.426
Se 2i 0.537 0.958 0.768
O 2i 0.249 0.529 0.863
O 2i 0.281 0.147 0.376
O 2i 0.720 0.839 0.960
O 2i 0.746 0.146 0.723
O 2i 0.246 0.499 0.381
Eu has 7 O at 2.27–2.59 Å; Se has 3 O at 1.71 Å.

The relaxation of Eu2SeO5 on the coarser k-mesh, printed by the script:
step   energy/eV  volume/Å³  force/(eV/Å)  pressure/GPa  cycles
   1  -281.00318    234.272        0.6378        -0.417      49
   2  -280.96311    229.928        0.2874         2.283      34
   3  -280.94242    231.651        0.4176         1.519      31
   4  -281.00075    233.178        0.4242         0.448      32
   5  -281.02981    233.724        0.0501         1.061      28
   6  -281.03611    235.161        0.0325         0.353      19
   7  -281.03738    236.065        0.0288         0.056      20
   8  -281.03735    236.368        0.0103        -0.039      17

VASP's OSZICAR for Eu2SeO5, on the final 6×3×3 k-mesh:
       N       E                     dE             d eps       ncg     rms          rms(c)
DAV:   1     0.224996868567E+04    0.22500E+04   -0.64868E+04 13061   0.205E+03
DAV:   2     0.402225161833E+03   -0.18477E+04   -0.15939E+04 13304   0.699E+02
DAV:   3    -0.221390894998E+03   -0.62362E+03   -0.53443E+03 16369   0.324E+02
DAV:   4    -0.323356542948E+03   -0.10197E+03   -0.97902E+02 17572   0.143E+02
DAV:   5    -0.328764928048E+03   -0.54084E+01   -0.52513E+01 20200   0.416E+01
DAV:   6    -0.329124382377E+03   -0.35945E+00   -0.35657E+00 22760   0.894E+00    0.863E+01
DAV:   7    -0.280262348468E+03    0.48862E+02   -0.45459E+01 19312   0.425E+01    0.731E+01
DAV:   8    -0.282778781666E+03   -0.25164E+01   -0.28946E+01 20344   0.389E+01    0.838E+01
DAV:   9    -0.280611065245E+03    0.21677E+01   -0.27050E+00 20272   0.146E+01    0.743E+01
DAV:  10    -0.281839967067E+03   -0.12289E+01   -0.43223E+00 20984   0.142E+01    0.699E+01
DAV:  11    -0.280586372212E+03    0.12536E+01   -0.65223E+00 19304   0.354E+01    0.345E+01
DAV:  12    -0.280665936720E+03   -0.79565E-01   -0.18659E+00 19776   0.835E+00    0.347E+01
DAV:  13    -0.280768081245E+03   -0.10214E+00   -0.32596E-01 22280   0.341E+00    0.317E+01
DAV:  14    -0.280365790022E+03    0.40229E+00   -0.97680E-01 21448   0.134E+01    0.165E+01
DAV:  15    -0.280538409179E+03   -0.17262E+00   -0.10482E+00 20088   0.101E+01    0.139E+01
DAV:  16    -0.280380230721E+03    0.15818E+00   -0.24138E-01 20856   0.338E+00    0.234E+01
DAV:  17    -0.281082964430E+03   -0.70273E+00   -0.60193E-01 19592   0.132E+01    0.189E+01
DAV:  18    -0.281026491332E+03    0.56473E-01   -0.65418E-01 21984   0.861E+00    0.134E+01
DAV:  19    -0.281029854634E+03   -0.33633E-02   -0.10838E-01 21128   0.454E+00    0.809E+00
DAV:  20    -0.281038809725E+03   -0.89551E-02   -0.39626E-02 21032   0.267E+00    0.418E+00
DAV:  21    -0.281033801605E+03    0.50081E-02   -0.14601E-02 20744   0.131E+00    0.337E+00
DAV:  22    -0.281035896762E+03   -0.20952E-02   -0.14567E-02 21296   0.204E+00    0.276E+00
DAV:  23    -0.281038205880E+03   -0.23091E-02   -0.12779E-02 22968   0.110E+00    0.174E+00
DAV:  24    -0.281038000071E+03    0.20581E-03   -0.28742E-03 18440   0.396E-01    0.205E+00
DAV:  25    -0.281040769053E+03   -0.27690E-02   -0.17363E-03 22760   0.492E-01    0.126E+00
DAV:  26    -0.281038850049E+03    0.19190E-02   -0.35098E-03 20600   0.985E-01    0.135E+00
DAV:  27    -0.281038853830E+03   -0.37810E-05   -0.35367E-03 22656   0.851E-01    0.611E-01
DAV:  28    -0.281039053981E+03   -0.20015E-03   -0.14592E-03 21360   0.287E-01    0.953E-01
DAV:  29    -0.281039110882E+03   -0.56901E-04   -0.20502E-04 20272   0.922E-02    0.878E-01
DAV:  30    -0.281039376410E+03   -0.26553E-03   -0.35789E-04 22512   0.373E-01    0.481E-01
DAV:  31    -0.281039499923E+03   -0.12351E-03   -0.50984E-04 22728   0.306E-01    0.324E-01
DAV:  32    -0.281039511810E+03   -0.11887E-04   -0.23112E-04 22160   0.142E-01    0.276E-01
DAV:  33    -0.281039499321E+03    0.12489E-04   -0.78219E-05 21992   0.123E-01    0.201E-01
DAV:  34    -0.281039560147E+03   -0.60826E-04   -0.16198E-04 19488   0.224E-01    0.136E-01
DAV:  35    -0.281039595004E+03   -0.34856E-04   -0.10683E-04 20984   0.799E-02    0.105E-01
DAV:  36    -0.281039617600E+03   -0.22596E-04   -0.73747E-06 11176   0.551E-02    0.784E-02
DAV:  37    -0.281039646479E+03   -0.28879E-04   -0.17192E-05 14048   0.690E-02    0.960E-02
DAV:  38    -0.281039669922E+03   -0.23443E-04   -0.19553E-05 13408   0.837E-02    0.110E-01
DAV:  39    -0.281039690051E+03   -0.20128E-04   -0.16459E-05 11280   0.519E-02    0.461E-02
DAV:  40    -0.281039695248E+03   -0.51972E-05   -0.11242E-05  9232   0.350E-02    0.221E-02
DAV:  41    -0.281039701961E+03   -0.67129E-05   -0.35242E-06  7504   0.256E-02    0.233E-02
DAV:  42    -0.281039716097E+03   -0.14137E-04   -0.49102E-06  7480   0.394E-02    0.244E-02
DAV:  43    -0.281039730591E+03   -0.14494E-04   -0.11078E-05  9968   0.517E-02    0.345E-02
DAV:  44    -0.281039744011E+03   -0.13420E-04   -0.14490E-05 10112   0.641E-02    0.381E-02
DAV:  45    -0.281039750342E+03   -0.63311E-05   -0.96848E-06  9712   0.391E-02    0.385E-02
DAV:  46    -0.281039753954E+03   -0.36119E-05   -0.77860E-06  8360   0.270E-02
   1 F= -.28103975E+03 E0= -.28103975E+03  d E =-.963025E-05  mag=    23.9999

Eu2CdSe4O12, as DFT relaxed it:
P1; a 6.672, b 6.683, c 6.849, α 89.2, β 71.2, γ 85.3
Eu 0.874 0.025 0.581
Eu 0.879 0.738 0.112
Cd 0.417 0.045 0.140
Se 0.052 0.543 0.567
Se 0.986 0.218 0.016
Se 0.428 0.884 0.590
Se 0.448 0.532 0.998
O 0.234 0.033 0.538
O 0.236 0.650 0.947
O 0.995 0.700 0.391
O 0.506 0.716 0.145
O 0.814 0.070 0.952
O 0.885 0.362 0.597
O 0.637 0.956 0.384
O 0.045 0.053 0.191
O 0.909 0.707 0.766
O 0.496 0.015 0.770
O 0.818 0.399 0.160
O 0.329 0.366 0.180
Eu has 8 O at 2.27–2.60 Å; Cd has 7 O at 2.18–2.61 Å; Se has 3 O at 1.67–1.74 Å.

The relaxation of Eu2CdSe4O12 on the coarser k-mesh, printed by the script:
step   energy/eV  volume/Å³  force/(eV/Å)  pressure/GPa  cycles
   1  -254.62719    286.551        0.6817         2.108       5
   2  -254.61606    292.317        0.6353         1.004      31
   3  -254.66352    288.818        0.1096        -0.119      28
   4  -254.64729    288.677        0.2899        -0.557      31
   5  -254.66927    289.075         0.056         0.026      34
   6  -254.66902    288.627         0.051         0.083      23
   7  -254.67207    288.676        0.0321        -0.025      18
   8  -254.67181    288.528        0.0228        -0.202      16
   9  -254.67183    288.002        0.0163         0.018      18

VASP's OSZICAR for Eu2CdSe4O12, on the final 4×4×4 k-mesh:
       N       E                     dE             d eps       ncg     rms          rms(c)
DAV:   1    -0.254671971991E+03   -0.25467E+03   -0.75575E-05 22870   0.324E-02    0.329E-02
DAV:   2    -0.254671972483E+03   -0.49267E-06   -0.61441E-06 13725   0.169E-02    0.305E-02
DAV:   3    -0.254671972071E+03    0.41276E-06   -0.44627E-06 11250   0.305E-02    0.142E-02
DAV:   4    -0.254671971818E+03    0.25242E-06   -0.14695E-06 10760   0.126E-02    0.934E-03
DAV:   5    -0.254671971824E+03   -0.60591E-08   -0.10116E-06 10080   0.112E-02
   1 F= -.25467197E+03 E0= -.25467197E+03  d E =-.717645E-11  mag=    12.0000

Eu2SeO2, as DFT relaxed it:
P-3m1; a 3.902, b 3.902, c 6.992, α 90.0, β 90.0, γ 120.0
Eu 2d 0.333 0.667 0.292
Se 1a 0.000 0.000 0.000
O 2d 0.333 0.667 0.626
Eu has 4 O at 2.32–2.33 Å.

The relaxation of Eu2SeO2 on the coarser k-mesh, printed by the script:
step   energy/eV  volume/Å³  force/(eV/Å)  pressure/GPa  cycles
   1  -117.88912     93.366        0.0126        -0.926      26
   2  -117.89499     92.196        0.0097        -0.068      18

VASP's OSZICAR for Eu2SeO2, on the final 10×10×5 k-mesh:
       N       E                     dE             d eps       ncg     rms          rms(c)
DAV:   1     0.632048252150E+03    0.63205E+03   -0.25007E+04 11440   0.180E+03
DAV:   2     0.385744763671E+02   -0.59347E+03   -0.50037E+03 11648   0.479E+02
DAV:   3    -0.115297293837E+03   -0.15387E+03   -0.14173E+03 13976   0.231E+02
DAV:   4    -0.129426383431E+03   -0.14129E+02   -0.13658E+02 16104   0.835E+01
DAV:   5    -0.129879014416E+03   -0.45263E+00   -0.44959E+00 18640   0.177E+01
DAV:   6    -0.129939590669E+03   -0.60576E-01   -0.60374E-01 21264   0.379E+00    0.581E+01
DAV:   7    -0.117205217748E+03    0.12734E+02   -0.20854E+01 15152   0.464E+01    0.526E+01
DAV:   8    -0.116995117758E+03    0.21010E+00   -0.55857E+00 16800   0.188E+01    0.469E+01
DAV:   9    -0.117662589888E+03   -0.66747E+00   -0.17397E+00 20704   0.128E+01    0.371E+01
DAV:  10    -0.118070135493E+03   -0.40755E+00   -0.11314E+00 16680   0.123E+01    0.238E+01
DAV:  11    -0.118330390700E+03   -0.26026E+00   -0.44536E-01 21136   0.681E+00    0.138E+01
DAV:  12    -0.118105255279E+03    0.22514E+00   -0.31758E-01 16832   0.680E+00    0.745E+00
DAV:  13    -0.117996523702E+03    0.10873E+00   -0.82808E-02 18984   0.343E+00    0.700E+00
DAV:  14    -0.117918518978E+03    0.78005E-01   -0.41863E-02 20056   0.252E+00    0.468E+00
DAV:  15    -0.117896952732E+03    0.21566E-01   -0.32312E-02 17408   0.280E+00    0.504E+00
DAV:  16    -0.117907169320E+03   -0.10217E-01   -0.10207E-02 18304   0.872E-01    0.459E+00
DAV:  17    -0.117920682384E+03   -0.13513E-01   -0.58324E-03 18312   0.140E+00    0.337E+00
DAV:  18    -0.117910333529E+03    0.10349E-01   -0.65242E-03 17232   0.123E+00    0.297E+00
DAV:  19    -0.117905822029E+03    0.45115E-02   -0.86024E-03 17920   0.141E+00    0.176E+00
DAV:  20    -0.117906109258E+03   -0.28723E-03   -0.39820E-03 18344   0.598E-01    0.106E+00
DAV:  21    -0.117906369328E+03   -0.26007E-03   -0.47022E-04 18600   0.169E-01    0.101E+00
DAV:  22    -0.117906682279E+03   -0.31295E-03   -0.11374E-04 20592   0.825E-02    0.939E-01
DAV:  23    -0.117908225771E+03   -0.15435E-02   -0.15634E-03 16680   0.709E-01    0.705E-01
DAV:  24    -0.117908189087E+03    0.36684E-04   -0.38857E-04 17984   0.178E-01    0.424E-01
DAV:  25    -0.117908026792E+03    0.16229E-03   -0.10351E-04 17600   0.110E-01    0.550E-01
DAV:  26    -0.117907975252E+03    0.51540E-04   -0.14581E-04 18440   0.126E-01    0.332E-01
DAV:  27    -0.117907980146E+03   -0.48937E-05   -0.10427E-04 20288   0.141E-01    0.817E-02
DAV:  28    -0.117907984058E+03   -0.39121E-05   -0.20956E-05 16424   0.338E-02    0.687E-02
DAV:  29    -0.117907987000E+03   -0.29427E-05   -0.16744E-05 17408   0.657E-02    0.373E-02
DAV:  30    -0.117907987824E+03   -0.82361E-06   -0.41252E-06 13000   0.189E-02
   1 F= -.11790799E+03 E0= -.11789810E+03  d E =-.197745E-01  mag=    12.0055

SeO2, as DFT relaxed it:
P42/mbc; a 8.278, b 8.278, c 5.065, α 90.0, β 90.0, γ 90.0
Se 8h 0.293 0.365 0.500
O 8h 0.328 0.559 0.500
O 8g 0.137 0.363 0.250
Se has 3 O at 1.64–1.81 Å.

The relaxation of SeO2 on the coarser k-mesh, printed by the script:
step   energy/eV  volume/Å³  force/(eV/Å)  pressure/GPa  cycles
   1   -223.5078    369.929         0.175        -1.127       9
   2  -223.56247    362.568        0.1992        -0.754      12
   3  -223.62285    347.287        0.0813         0.202      11
   4  -223.62374    347.027        0.0134         0.024      10

VASP's OSZICAR for SeO2, on the final 5×3×3 k-mesh:
       N       E                     dE             d eps       ncg     rms          rms(c)
DAV:   1    -0.223659881981E+03   -0.22366E+03   -0.29389E+00  2592   0.151E+01    0.148E+00
DAV:   2    -0.223638840662E+03    0.21041E-01   -0.26372E-01  2880   0.392E+00    0.798E-01
DAV:   3    -0.223638977101E+03   -0.13644E-03   -0.38000E-02  2712   0.102E+00    0.448E-01
DAV:   4    -0.223639726050E+03   -0.74895E-03   -0.10246E-02  2896   0.667E-01    0.141E-01
DAV:   5    -0.223639560886E+03    0.16516E-03   -0.96161E-04  2992   0.438E-01    0.461E-02
DAV:   6    -0.223639622070E+03   -0.61184E-04   -0.35070E-04  2744   0.103E-01    0.237E-02
DAV:   7    -0.223639632326E+03   -0.10256E-04   -0.19171E-05  1792   0.562E-02    0.816E-03
DAV:   8    -0.223639634572E+03   -0.22463E-05   -0.16170E-05  1200   0.404E-02
   1 F= -.22363963E+03 E0= -.22363963E+03  d E =-.484767E-21

Eu4Se3O4, as DFT relaxed it:
Amm2; a 8.112, b 3.982, c 13.112, α 90.0, β 90.0, γ 90.0
Eu 4c 0.755 0.000 0.322
Eu 2b 0.500 0.500 0.488
Eu 2a 0.000 0.500 0.494
Se 2a 0.000 0.500 0.174
Se 4c 0.334 0.500 0.147
O 2b 0.500 0.000 0.394
O 4c 0.246 0.500 0.410
O 2a 0.000 0.000 0.409
Eu has 4 O at 2.28–2.34 Å.

The relaxation of Eu4Se3O4 on the coarser k-mesh, printed by the script:
step   energy/eV  volume/Å³  force/(eV/Å)  pressure/GPa  cycles
   1  -250.13479    214.766        0.2512        -1.221      96
   2  -250.15622    210.497        0.2392         0.394      46
   3  -250.17588    211.195        0.1536        -0.279      26
   4  -250.18393    211.297        0.1043        -0.292      21
   5  -250.18885    210.579        0.0963         0.293      24
   6   -250.1907    211.149        0.0209         -0.07      20
   7   -250.1909    211.359        0.0039        -0.014      19
   8  -250.19089    211.359        0.0039        -0.139       5
   9  -250.17651    207.158        0.0142         1.325      31
  10  -250.19125    210.961        0.0105        -0.036      28
  11  -250.24117    210.961        0.3554        -0.274      79
  12  -250.21959    206.768        0.3462         1.373      36
  13  -250.37017    211.025        0.2371         0.332      41
  14   -250.3882    211.713        0.0513        -0.822      20
  15   -250.3898     210.39        0.0277         0.362      25
  16  -250.39106     211.03        0.0178         0.163      22
  17  -250.39154    211.391        0.0089         0.095      19
  18  -250.39124    212.011        0.0079        -0.141      33
  19  -250.39147    211.785        0.0019        -0.038      21

VASP's OSZICAR for Eu4Se3O4, on the final 9×5×4 k-mesh:
       N       E                     dE             d eps       ncg     rms          rms(c)
DAV:   1    -0.250377171105E+03   -0.25038E+03   -0.18962E-04 46000   0.121E-01    0.134E-01
DAV:   2    -0.250377163074E+03    0.80315E-05   -0.17804E-04 40295   0.120E-01    0.110E-01
DAV:   3    -0.250377155188E+03    0.78854E-05   -0.48261E-05 35280   0.571E-02    0.486E-02
DAV:   4    -0.250377156567E+03   -0.13792E-05   -0.37747E-06 23270   0.164E-02    0.375E-02
DAV:   5    -0.250377156712E+03   -0.14429E-06   -0.12723E-06 19940   0.809E-03
   1 F= -.25037716E+03 E0= -.25034980E+03  d E =-.547052E-01  mag=    24.5541

EuSe, as DFT relaxed it:
Fm-3m; a 6.058, b 6.058, c 6.058, α 90.0, β 90.0, γ 90.0
Eu 4a 0.000 0.000 0.000
Se 4b 0.500 0.000 0.000
Eu has 18 neighbours at 3.03–4.28 Å; Se has 6 neighbours at 3.03 Å.

The relaxation of EuSe on the coarser k-mesh, printed by the script:
step  energy/eV  volume/Å³  force/(eV/Å)  pressure/GPa  cycles
   1   -57.8023     57.551             0        -1.441      23
   2  -57.80932     56.408             0        -0.638      14
   3  -57.81011      55.59             0         0.069      14

VASP's OSZICAR for EuSe, on the final 10×10×10 k-mesh:
       N       E                     dE             d eps       ncg     rms          rms(c)
DAV:   1     0.943719384143E+02    0.94372E+02   -0.11705E+04  6016   0.107E+03
DAV:   2    -0.453854116810E+02   -0.13976E+03   -0.12324E+03  7376   0.192E+02
DAV:   3    -0.582139270862E+02   -0.12829E+02   -0.12657E+02  7920   0.582E+01
DAV:   4    -0.585879107954E+02   -0.37398E+00   -0.37351E+00  8336   0.841E+00
DAV:   5    -0.586303193023E+02   -0.42409E-01   -0.42379E-01  9936   0.248E+00
DAV:   6    -0.586319367504E+02   -0.16174E-02   -0.16174E-02  8528   0.382E-01    0.367E+01
DAV:   7    -0.573116034112E+02    0.13203E+01   -0.62872E+00 10144   0.178E+01    0.268E+01
DAV:   8    -0.578333466872E+02   -0.52174E+00   -0.71643E-01  8512   0.680E+00    0.188E+01
DAV:   9    -0.577645451731E+02    0.68802E-01   -0.68277E-01  7312   0.512E+00    0.199E+01
DAV:  10    -0.579112674796E+02   -0.14672E+00   -0.15609E+00  8256   0.787E+00    0.194E+01
DAV:  11    -0.578781817055E+02    0.33086E-01   -0.11059E-01  8320   0.284E+00    0.150E+01
DAV:  12    -0.578136200908E+02    0.64562E-01   -0.48742E-01  7536   0.482E+00    0.186E+00
DAV:  13    -0.578104678136E+02    0.31523E-02   -0.34281E-02  8880   0.111E+00    0.993E-01
DAV:  14    -0.578111608455E+02   -0.69303E-03   -0.15084E-03  9376   0.258E-01    0.424E-01
DAV:  15    -0.578110262365E+02    0.13461E-03   -0.14435E-03  8688   0.218E-01    0.513E-01
DAV:  16    -0.578110513082E+02   -0.25072E-04   -0.12326E-04  9616   0.774E-02    0.476E-01
DAV:  17    -0.578110432590E+02    0.80492E-05   -0.12491E-04  8256   0.691E-02    0.101E-01
DAV:  18    -0.578110446955E+02   -0.14365E-05   -0.62897E-06  8032   0.146E-02    0.222E-02
DAV:  19    -0.578110425802E+02    0.21153E-05   -0.88067E-06  7376   0.181E-02    0.145E-02
DAV:  20    -0.578110424499E+02    0.13024E-06   -0.18179E-06  8112   0.836E-03
   1 F= -.57811042E+02 E0= -.57809334E+02  d E =-.341604E-02  mag=     6.9923

CdSe, as DFT relaxed it:
F-43m; a 6.104, b 6.104, c 6.104, α 90.0, β 90.0, γ 90.0
Cd 4a 0.000 0.000 0.000
Se 4d 0.250 0.250 0.750
Cd has 4 neighbours at 2.64 Å; Se has 4 neighbours at 2.64 Å.

The relaxation of CdSe on the coarser k-mesh, printed by the script:
step  energy/eV  volume/Å³  force/(eV/Å)  pressure/GPa  cycles
   1  -35.35162     57.631             0         -0.71       8
   2    -35.353     56.486             0         0.352      11
   3  -35.35338     56.849             0         0.007      11

VASP's OSZICAR for CdSe, on the final 7×7×7 k-mesh:
       N       E                     dE             d eps       ncg     rms          rms(c)
DAV:   1    -0.353665439253E+02   -0.35367E+02   -0.39418E-01  1376   0.248E+00    0.122E+00
DAV:   2    -0.353628389747E+02    0.37050E-02   -0.16784E-02  2144   0.635E-01    0.513E-01
DAV:   3    -0.353632267387E+02   -0.38776E-03   -0.35131E-03  1472   0.253E-01    0.822E-02
DAV:   4    -0.353634066558E+02   -0.17992E-03   -0.24172E-04  1824   0.689E-02    0.192E-02
DAV:   5    -0.353634075903E+02   -0.93445E-06   -0.38317E-05  1520   0.222E-02    0.122E-02
DAV:   6    -0.353634089449E+02   -0.13546E-05   -0.96029E-07  1776   0.437E-03    0.710E-03
DAV:   7    -0.353634104597E+02   -0.15149E-05   -0.28324E-07  1632   0.259E-03    0.316E-04
DAV:   8    -0.353634103371E+02    0.12265E-06   -0.16654E-08  1088   0.497E-04
   1 F= -.35363410E+02 E0= -.35363410E+02  d E =-.124606E-17

The lowest states of the two searches for Eu2Se3O9, in the potential:
group  atoms  Å³/atom  meV/atom
P-1       28    14.65       0.0
P-1       28    14.64       0.0
P-1       28    14.20       2.5
P-1       28    15.56       5.5
P-1       28    15.56       5.5
P1        56    14.16       7.3
P1        28    14.68       7.5
C2        28    15.68       9.1
P-1       28    15.15       9.4
P-1       56    15.25       9.4
P1        28    14.01      11.6
P-1       28    15.22      15.1

The lowest of them:
P-1; a 6.924, b 7.847, c 9.003, α 70.2, β 75.5, γ 63.8
Eu 2i 0.628 0.349 0.322
Eu 2i 0.227 0.311 0.129
Se 2i 0.454 0.175 0.745
Se 2i 0.187 0.767 0.039
Se 2i 0.873 0.778 0.487
O 2i 0.675 0.020 0.837
O 2i 0.639 0.792 0.614
O 2i 0.391 0.784 0.895
O 2i 0.319 0.339 0.857
O 2i 0.903 0.342 0.052
O 2i 0.541 0.332 0.593
O 2i 0.702 0.437 0.818
O 2i 0.162 0.989 0.590
O 2i 0.033 0.683 0.638
Eu has 8 or 9 O at 2.31–2.68 Å; Se has 3 O at 1.65–1.73 Å.

The lowest states of the two searches for Eu2SeO5, in the potential:
group  atoms  Å³/atom  meV/atom
P-1       16    14.64       0.0
P-1       16    14.64       0.0
P-1       16    13.98       2.1
P-1       16    13.76       3.1
P-1       16    13.76       3.1
P21       16    14.67       8.4
P1        32    13.73       8.8
Cc        16    13.73       9.0
Cc        16    13.73       9.0
P1        32    14.72      10.1
P1        32    13.86      13.4
P1        64    13.82      13.9

The lowest of them:
P-1; a 3.801, b 7.950, c 8.049, α 75.0, β 90.0, γ 85.6
Eu 2i 0.773 0.360 0.901
Eu 2i 0.773 0.338 0.426
Se 2i 0.539 0.958 0.768
O 2i 0.248 0.530 0.863
O 2i 0.284 0.148 0.375
O 2i 0.717 0.838 0.960
O 2i 0.747 0.145 0.723
O 2i 0.246 0.500 0.381
Eu has 7 O at 2.25–2.59 Å; Se has 3 O at 1.70 Å.

The lowest of them:
P-1; a 5.526, b 6.830, c 9.433, α 94.8, β 105.7, γ 111.9
Eu 2i 0.925 0.028 0.796
Eu 2i 0.323 0.710 0.928
Se 2i 0.780 0.223 0.440
Se 2i 0.446 0.589 0.263
O 2i 0.363 0.332 0.857
O 2i 0.151 0.591 0.144
O 2i 0.948 0.251 0.308
O 2i 0.490 0.012 0.655
O 2i 0.986 0.173 0.583
O 2i 0.399 0.329 0.219
O 2i 0.241 0.982 0.002
Eu has 7 O at 2.17–2.55 Å; Se has 3 O at 1.66–1.73 Å.

The lowest states of the two searches for Eu2SeO2, in the potential:
group    atoms  Å³/atom  meV/atom
P-3m1        5    17.91       0.0
P-3m1        5    17.91       0.0
P63/mmc     10    17.93      11.1
P63/mmc     10    17.93      11.1
P21/m       10    19.12      30.2
P21/m       10    19.12      30.2
C2/m        10    18.40      39.0
C2/m        10    18.40      39.0
C2/m        15    18.16      41.2
C2/m        15    18.16      41.2
C2/m        30    18.42      49.5
I4/mmm       5    17.96      50.5

The lowest of them:
P-3m1; a 3.884, b 3.884, c 6.854, α 90.0, β 90.0, γ 120.0
Eu 2d 0.667 0.333 0.211
Se 1b 0.000 0.000 0.500
O 2d 0.667 0.333 0.875
Eu has 4 O at 2.31–2.32 Å.

The lowest states of the two searches for SrEu2Se4O12, in the potential:
group  atoms  Å³/atom  meV/atom
P1        38    15.92       0.0
P1        38    15.96       2.6
P1        38    15.95       3.6
P1        19    15.89       4.3
P1        19    15.88       4.3
P1        38    15.98       5.7
I-4       19    14.58      16.2
P1        38    16.15      19.6
P1        19    15.25      23.6
P1        19    15.70      24.4
P1        38    15.35      24.4
P1        19    15.41      24.6

The lowest of them:
P1; a 6.884, b 9.166, c 10.095, α 87.8, β 83.8, γ 72.8
Sr 0.131 0.069 0.300
Sr 0.642 0.316 0.561
Eu 0.138 0.559 0.804
Eu 0.654 0.817 0.066
Eu 0.175 0.659 0.191
Eu 0.169 0.160 0.690
Se 0.700 0.474 0.858
Se 0.103 0.942 0.971
Se 0.319 0.285 0.016
Se 0.725 0.489 0.230
Se 0.714 0.954 0.347
Se 0.086 0.450 0.477
Se 0.293 0.783 0.527
Se 0.722 0.990 0.743
O 0.258 0.398 0.596
O 0.502 0.525 0.765
O 0.641 0.512 0.389
O 0.854 0.623 0.206
O 0.899 0.415 0.738
O 0.259 0.289 0.856
O 0.136 0.227 0.099
O 0.761 0.637 0.890
O 0.229 0.481 0.024
O 0.035 0.774 0.966
O 0.527 0.600 0.148
O 0.233 0.440 0.333
O 0.286 0.874 0.081
O 0.511 0.980 0.257
O 0.627 0.001 0.905
O 0.840 0.130 0.734
O 0.892 0.901 0.211
O 0.194 0.776 0.381
O 0.123 0.730 0.636
O 0.741 0.126 0.373
O 0.216 0.976 0.535
O 0.032 0.278 0.480
O 0.524 0.084 0.656
O 0.243 0.942 0.828
Sr has 7 or 8 O at 2.45–2.81 Å; Eu has 8 O at 2.26–2.63 Å; Se has 3 O at 1.65–1.74 Å.

The lowest states of the two searches for Eu2CdSe4O12, in the potential:
group  atoms  Å³/atom  meV/atom
P1        19    15.08       0.0
P1        38    15.50       4.4
P1        38    15.78       6.1
P1        19    15.29       6.1
P1        38    15.44       6.2
P1        38    15.73       7.1
P1        19    15.02      12.7
P1        19    15.99      14.7
P1        19    15.37      17.5
P1        19    16.29      17.6
P1        38    15.08      18.1
P1        38    15.17      19.0

The lowest of them:
P1; a 6.646, b 6.667, c 6.842, α 71.5, β 89.1, γ 85.6
Eu 0.976 0.125 0.420
Eu 0.261 0.122 0.886
Cd 0.955 0.586 0.861
Se 0.456 0.951 0.431
Se 0.782 0.013 0.984
Se 0.116 0.572 0.409
Se 0.465 0.555 0.002
O 0.969 0.765 0.462
O 0.351 0.767 0.052
O 0.298 0.004 0.607
O 0.282 0.493 0.858
O 0.933 0.182 0.050
O 0.637 0.117 0.405
O 0.046 0.362 0.612
O 0.948 0.956 0.808
O 0.294 0.092 0.234
O 0.986 0.502 0.231
O 0.602 0.179 0.844
O 0.633 0.669 0.822
Eu has 8 O at 2.26–2.57 Å; Cd has 4 O at 2.17–2.42 Å; Se has 3 O at 1.65–1.73 Å.

The lowest states of the two searches for Eu2CdSe3O10, in the potential:
group  atoms  Å³/atom  meV/atom
Cm        16    15.55       0.0
Cm        16    15.55       0.0
Cc        32    15.48       1.4
Cc        32    15.48       2.2
P1        32    15.53       2.7
P1        32    15.51       3.6
P1        32    15.51       3.6
Pm        32    15.49       5.5
Pm        32    15.49       5.5
Pc        32    15.50       6.0
Pc        32    15.51       6.1
Cm        32    15.46       7.2

The lowest of them:
Cm; a 7.906, b 10.732, c 6.556, α 90.0, β 116.6, γ 90.0
Eu 4b 0.745 0.168 0.906
Cd 2a 0.916 0.000 0.565
Se 2a 0.353 0.000 0.948
Se 4b 0.647 0.702 0.356
O 4b 0.433 0.356 0.319
O 4b 0.670 0.169 0.512
O 4b 0.557 0.238 0.086
O 4b 0.216 0.118 0.789
O 2a 0.531 0.000 0.868
O 2a 0.882 0.000 0.872
Eu has 7 O at 2.16–2.45 Å; Cd has 7 O at 2.15–2.57 Å; Se has 3 O at 1.68–1.72 Å.

The lowest states of the two searches for SrEu2Se3O10, in the potential:
group  atoms  Å³/atom  meV/atom
P21       32    14.61       0.0
P1        32    14.58       0.8
P1        32    14.65       1.2
P1        32    14.55       2.0
P1        32    14.62       2.2
P1        32    14.59       4.6
P1        32    15.26      14.1
P1        16    14.05      17.3
P1        32    14.79      18.4
P1        48    14.75      19.8
P1        32    15.21      20.3
P1        16    14.41      22.0

The lowest of them:
P21; a 7.493, b 7.160, c 8.816, α 90.0, β 98.8, γ 90.0
Sr 2a 0.875 0.885 0.398
Eu 2a 0.754 0.341 0.225
Eu 2a 0.767 0.670 0.757
Se 2a 0.916 0.186 0.872
Se 2a 0.562 0.867 0.071
Se 2a 0.448 0.629 0.433
O 2a 0.661 0.552 0.425
O 2a 0.712 0.036 0.128
O 2a 0.692 0.945 0.608
O 2a 0.645 0.466 0.951
O 2a 0.572 0.855 0.880
O 2a 0.450 0.631 0.626
O 2a 0.002 0.278 0.046
O 2a 0.874 0.373 0.754
O 2a 0.896 0.622 0.200
O 2a 0.012 0.716 0.632
Sr has 7 O at 2.47–2.91 Å; Eu has 7 O at 2.19–2.63 Å; Se has 3 O at 1.68–1.70 Å.
